# HSE06 under pressure for F3-1: Ru5W3O20

Its self-consistent runs, the preliminary ones and those for corrections included. Energies and band edges depend on the cutoff and k-points, and different programs and functionals share no zero. A gap that is reported also takes in k-points off these meshes
| Program | Functional | Cutoff (eV) | Cell | Å³/atom | k-points | Energy (eV) | Band edges on its mesh (eV) | Pressure (GPa) | Largest force (eV/Å) |
| --- | --- | --- | --- | --- | --- | --- | --- | --- | --- |
| Our DFT code | r2scan+rvv10 (spin) | 500 | Ru5W3O20 | 10.956 | 46 | −71987.73902 |  | −0.113 | 0.0006 |
| Our DFT code | r2scan+rvv10 (spin) | 500 | Ru5W3O20 | 11.066 | 46 | −71987.70177 |  | −1.962 | 0.0010 |
| Our DFT code | r2scan+rvv10 (spin) | 500 | Ru5W3O20 | 11.066 | 46 | −71987.70583 |  | −1.772 | 0.0019 |
| Our DFT code | r2scan+rvv10 (spin) | 500 | Ru5W3O20 | 11.066 | 46 | −71987.71133 |  | −1.806 | 0.0019 |
| Our DFT code | r2scan+rvv10 (spin) | 500 | Ru5W3O20 | 10.956 | 46 | −71987.71885 |  | −0.025 | 0.0021 |
| Our DFT code | r2scan+rvv10 (spin) | 500 | Ru5W3O20 | 10.847 | 46 | −71987.72432 |  | 1.676 | 0.0018 |
| Our DFT code | r2scan+rvv10 (spin) | 500 | Ru5W3O20 | 11.066 | 46 | −71987.72017 |  | −1.831 | 0.0016 |
| Our DFT code | hse06 (spin) | 500 | Ru5W3O20 | 10.956 | 8 | −71891.41330 | 10.1764 11.4534 |  |  |
| Our DFT code | r2scan+rvv10 (spin) | 500 | Ru5W3O20 | 10.847 | 46 | −71987.72432 |  |  |  |
| Our DFT code | r2scan+rvv10 (spin) | 500 | Ru5W3O20 | 10.956 | 46 | −71987.73902 |  |  |  |
| Our DFT code | r2scan+rvv10 (spin) | 500 | Ru5W3O20 | 11.066 | 46 | −71987.72017 |  |  |  |
| Our DFT code | hse06 (spin) | 500 | Ru5W3O20 | 10.847 | 8 | −71891.39262 | 10.3787 11.6413 |  |  |
| Our DFT code | hse06 (spin) | 500 | Ru5W3O20 | 10.956 | 8 | −71891.42688 | 10.1747 11.4500 |  |  |
| Our DFT code | hse06 (spin) | 500 | Ru5W3O20 | 11.066 | 8 | −71891.42685 | 9.9724 11.2602 |  |  |
